# Local structure and the atoms' vibrations: AgB3PbF12, polymorph S16

The nominal charges in AgB3PbF12 are Ag +1, B +3, Pb +2 and F -1.

Local structure and the atoms' vibrations of polymorph S16: near contacts, from the learned potential's harmonic phonons
| Pair | Contacts in the primitive cell | Mean length (Å) | Static variance (Å²) | Thermal σ² at 20 K (Å²) | At 300 K | Range of lengths (Å) | Range of σ² at 300 K |
| --- | --- | --- | --- | --- | --- | --- | --- |
| B–F | 24 | 1.396 | 0.0004 | 0.0024 | 0.0026 | 1.366 to 1.425 | 0.0023 to 0.0029 |
| Ag–F | 16 | 2.651 | 0.0464 | 0.0086 | 0.0563 | 2.390 to 3.025 | 0.0133 to 0.1815 |
| Pb–F from 2.49 Å | 20 | 2.633 | 0.0107 | 0.0054 | 0.0216 | 2.492 to 2.843 | 0.0126 to 0.0326 |
| Pb–F from 3.20 Å | 2 | 3.221 | 0.0003 | 0.0105 | 0.0708 | 3.204 to 3.239 | 0.0673 to 0.0744 |

The atoms' vibrations in S16, where β is the reduced partition function ratio for a nominal isotope one unit heavier than the element's mean mass
| Element | Kinetic energy at 300 K (meV) | Mean force constant (N/m) | 1000 ln β per mass unit at 300 K | At 600 K |
| --- | --- | --- | --- | --- |
| B | 91.07 | 618 | 171.27 | 53.35 |
| F | 51.34 | 226 | 24.30 | 6.87 |
| Ag | 39.25 | 42 | 0.17 | 0.04 |
| Pb | 39.29 | 89 | 0.10 | 0.02 |

Limits and warnings
The motion is harmonic, so the peaks are symmetric. These values have no error bar of their own.
With the force constants interpolated between the supercell's own wave vectors, S16 has imaginary modes down to 0.31i THz, which are left out of any sum that meets them. At q = (−1/12, −1/12, −1/12) in the conventional cell's reciprocal axes, interpolation gives 0.31i THz, and a supercell that holds that wave vector gives 0.28 THz. So that mode is an artefact of the interpolation. False softness tends to overstate the atoms' thermal motion, and makes other values that hang on the lowest modes less sure.
In S16 51% of the rms force at 300 K isn't harmonic, so its values at that temperature and above are rough.
For Ag in S16 43% of the rms force isn't harmonic at 100 K, so that element's motion is rough from there.
No separate long-range electric term is added to the phonons, so the splitting of longitudinal from transverse optical modes is missing at Γ and rough near it.
The Ag–F shell has no clear end, as the next distance after 3.025 Å is 3.228 Å.
Neutrons are strongly absorbed by natural B, and that absorption is left out.

Wall time and hardware
The phonons, the pair distributions and the neutron spectra together, in the learned potential, for S16 (34 atoms in the cell): 52 s on one H100 and 20 CPU cores, both shared with up to five other calculations.
